# Thermal conductivity of the lattice: Zn3Ag2As2O9, polymorph S17

The nominal charges in Zn3Ag2As2O9 are Zn +2, Ag +1, As +5 and O -2.

Thermal conductivity of the lattice of polymorph S17, from three-phonon and isotope scattering in the learned potential (phono3py, relaxation times, with the terms between branches)
| T (K) | Mean over directions (W/(m K)) | Share from coherence between branches |
| --- | --- | --- |
| 100 | 0.480 | 59% |
| 200 | 0.586 | 81% |
| 300 | 0.650 | 87% |
| 600 | 0.728 | 94% |
| 900 | 0.754 | 96% |

At 300 K, in W/(m K)
| Mean | Error bar | Along a | Along b | Along c | Mean with 30 nm grains |
| --- | --- | --- | --- | --- | --- |
| 0.65 | ±0.04 | 0.681 | 0.648 | 0.618 | 0.645 |

Sources of the error bar of S17, added in quadrature
| Source | Arithmetic | Change (W/(m K)) |
| --- | --- | --- |
| Mesh, carried on to an endless one | (0.650 − 0.637)/(∛(60/27) − 1) | 0.043 |
| Range of the constants | 0.636 − 0.637 | −0.001 |

Diffusivity κ/C and effusivity √(κC) of S17, from the mean conductivity and the harmonic heat capacity
| T (K) | κ (W/(m K)) | C (MJ/(m³ K)) | Diffusivity (mm²/s) | Effusivity (W √s/(m² K)) |
| --- | --- | --- | --- | --- |
| 100 | 0.480 | 1.33 | 0.360 | 800 |
| 300 | 0.650 | 2.53 | 0.256 | 1280 |
| 600 | 0.728 | 3.03 | 0.240 | 1480 |

The modes of S17 at 300 K, with medians weighted by the heat carried as particles
| Median frequency (THz) | Speed (km/s) | Lifetime (ps) | Mean free path (nm) |
| --- | --- | --- | --- |
| 2.5 | 0.56 | 0.74 | 0.36 |

Anharmonicity of S17
| T (K) | Width ÷ frequency, capped at 100%, mean by heat capacity | Heat capacity in overdamped modes | Anharmonic share of the rms force |
| --- | --- | --- | --- |
| 100 | 2.5% | 0.0% | 19% |
| 300 | 6.2% | 0.0% | 25% |
| 600 | 11.3% | 0.0% | 38% |

Limits and warnings
The bar is the mean's alone, and covers the mesh and the range of the third-order constants, but those constants weren't tested against DFT for S17. It doesn't cover the harmonic supercell's size, four-phonon scattering, the shift of frequencies with temperature or defects, which may matter more.
For Ag in S17 47% of the rms force isn't harmonic at 300 K, so that element's motion is rough from there.
No separate long-range electric term is added to the phonons, so the splitting of longitudinal from transverse optical modes is missing at Γ and rough near it.
The values are for a perfect crystal, and assume that the phase survives at each temperature.

Wall time and hardware
The test of anharmonicity, the third-order constants and phono3py's three runs, in the learned potential, for S17 (64 atoms in the cell): 1,668 s on one H100 and 20 CPU cores, both shared with up to five other calculations.






Further known sources of error: the Lorentzian lines, which overstate the terms between branches; the mesh of k-points or wave vectors.